# Phonons of S37 in DFT: Se4Si3Cl4

Calculated with VASP (r²SCAN+rVV10) and phonopy.

## The displacements

| Run | Atom | Displacement (Å) | Energy above the undisplaced cell (meV) | Restoring force over displacement (eV/Å²) | Electronic steps |
| --- | --- | --- | --- | --- | --- |
| 1 | Si 1 | −0.0168 −0.0108 0.0000 | 1.20 | 18.566 | 10 |
| 2 | Si 1 | −0.0169 0.0108 −0.0000 | 1.21 | 18.571 | 10 |
| 3 | Si 1 | 0.0000 −0.0099 −0.0174 | 2.84 | 14.216 | 10 |
| 4 | Si 4 | −0.0168 −0.0108 0.0000 | 6.16 | 18.004 | 10 |
| 5 | Si 4 | −0.0169 0.0108 −0.0000 | 6.16 | 18.004 | 10 |
| 6 | Si 4 | 0.0000 −0.0099 −0.0174 | 2.86 | 14.258 | 10 |
| 7 | Si 7 | −0.0168 −0.0108 0.0000 | 5.08 | 25.041 | 10 |
| 8 | Si 7 | −0.0169 0.0108 −0.0000 | 5.07 | 25.044 | 10 |
| 9 | Si 7 | 0.0000 −0.0099 −0.0174 | 4.99 | 25.005 | 10 |
| 10 | Cl 10 | −0.0168 −0.0108 0.0000 | 2.98 | 16.625 | 10 |
| 11 | Cl 10 | −0.0169 0.0108 −0.0000 | 0.24 | 1.920 | 10 |
| 12 | Cl 10 | 0.0000 −0.0099 −0.0174 | 0.39 | 2.387 | 10 |
| 13 | Cl 13 | −0.0168 −0.0108 0.0000 | 0.24 | 1.874 | 10 |
| 14 | Cl 13 | −0.0169 0.0108 −0.0000 | 3.01 | 16.664 | 10 |
| 15 | Cl 13 | 0.0000 −0.0099 −0.0174 | 0.59 | 2.403 | 10 |
| 16 | Cl 16 | −0.0168 −0.0108 0.0000 | 0.85 | 4.083 | 10 |
| 17 | Cl 16 | −0.0169 0.0108 −0.0000 | 2.09 | 8.562 | 10 |
| 18 | Cl 16 | 0.0000 −0.0099 −0.0174 | 2.60 | 13.375 | 10 |
| 19 | Cl 19 | −0.0168 −0.0108 0.0000 | 2.12 | 8.567 | 10 |
| 20 | Cl 19 | −0.0169 0.0108 −0.0000 | 0.88 | 4.095 | 10 |
| 21 | Cl 19 | 0.0000 −0.0099 −0.0174 | 2.57 | 12.582 | 10 |
| 22 | Se 22 | −0.0168 −0.0108 0.0000 | 0.83 | 7.739 | 10 |
| 23 | Se 22 | −0.0169 0.0108 −0.0000 | 2.16 | 7.742 | 10 |
| 24 | Se 22 | 0.0000 −0.0099 −0.0174 | 0.83 | 14.568 | 10 |
| 25 | Se 25 | −0.0168 −0.0108 0.0000 | −1.72 | 12.054 | 10 |
| 26 | Se 25 | −0.0169 0.0108 −0.0000 | 6.33 | 11.218 | 10 |
| 27 | Se 25 | 0.0000 −0.0099 −0.0174 | −5.95 | 3.185 | 10 |
| 28 | Se 28 | −0.0168 −0.0108 0.0000 | 2.20 | 7.737 | 10 |
| 29 | Se 28 | −0.0169 0.0108 −0.0000 | 0.83 | 7.743 | 10 |
| 30 | Se 28 | 0.0000 −0.0099 −0.0174 | 5.14 | 15.217 | 10 |
| 31 | Se 31 | −0.0168 −0.0108 0.0000 | 6.38 | 11.225 | 10 |
| 32 | Se 31 | −0.0169 0.0108 −0.0000 | −1.68 | 12.045 | 10 |
| 33 | Se 31 | 0.0000 −0.0099 −0.0174 | 7.22 | 3.297 | 10 |
| 34 | Si 1 | 0.0168 0.0108 −0.0000 | 6.11 | 17.973 | 10 |
| 35 | Si 1 | 0.0169 −0.0108 0.0000 | 6.10 | 17.978 | 10 |
| 36 | Si 1 | −0.0000 0.0099 0.0174 | 2.84 | 14.215 | 10 |
| 37 | Si 4 | 0.0168 0.0108 −0.0000 | 1.16 | 18.586 | 10 |
| 38 | Si 4 | 0.0169 −0.0108 0.0000 | 1.15 | 18.583 | 10 |
| 39 | Si 4 | −0.0000 0.0099 0.0174 | 2.84 | 14.257 | 10 |
| 40 | Si 7 | 0.0168 0.0108 −0.0000 | 5.13 | 25.998 | 10 |
| 41 | Si 7 | 0.0169 −0.0108 0.0000 | 5.14 | 26.013 | 10 |
| 42 | Si 7 | −0.0000 0.0099 0.0174 | 5.01 | 25.003 | 10 |
| 43 | Cl 10 | 0.0168 0.0108 −0.0000 | 3.42 | 15.378 | 10 |
| 44 | Cl 10 | 0.0169 −0.0108 0.0000 | 0.54 | 1.955 | 10 |
| 45 | Cl 10 | −0.0000 0.0099 0.0174 | 0.60 | 2.505 | 10 |
| 46 | Cl 13 | 0.0168 0.0108 −0.0000 | 0.53 | 1.978 | 10 |
| 47 | Cl 13 | 0.0169 −0.0108 0.0000 | 3.39 | 15.379 | 10 |
| 48 | Cl 13 | −0.0000 0.0099 0.0174 | 0.35 | 2.336 | 10 |
| 49 | Cl 16 | 0.0168 0.0108 −0.0000 | 0.78 | 4.062 | 10 |
| 50 | Cl 16 | 0.0169 −0.0108 0.0000 | 1.40 | 8.842 | 10 |
| 51 | Cl 16 | −0.0000 0.0099 0.0174 | 2.57 | 12.511 | 10 |
| 52 | Cl 19 | 0.0168 0.0108 −0.0000 | 1.38 | 8.869 | 10 |
| 53 | Cl 19 | 0.0169 −0.0108 0.0000 | 0.76 | 4.076 | 10 |
| 54 | Cl 19 | −0.0000 0.0099 0.0174 | 2.63 | 13.382 | 10 |
| 55 | Se 22 | 0.0168 0.0108 −0.0000 | 2.29 | 7.842 | 10 |
| 56 | Se 22 | 0.0169 −0.0108 0.0000 | 0.91 | 7.637 | 10 |
| 57 | Se 22 | −0.0000 0.0099 0.0174 | 5.12 | 15.205 | 10 |
| 58 | Se 25 | 0.0168 0.0108 −0.0000 | 6.38 | 11.257 | 10 |
| 59 | Se 25 | 0.0169 −0.0108 0.0000 | −1.69 | 12.015 | 10 |
| 60 | Se 25 | −0.0000 0.0099 0.0174 | 7.25 | 3.311 | 10 |
| 61 | Se 28 | 0.0168 0.0108 −0.0000 | 0.87 | 7.638 | 10 |
| 62 | Se 28 | 0.0169 −0.0108 0.0000 | 2.29 | 7.853 | 10 |
| 63 | Se 28 | −0.0000 0.0099 0.0174 | 0.81 | 14.568 | 10 |
| 64 | Se 31 | 0.0168 0.0108 −0.0000 | −1.73 | 12.017 | 10 |
| 65 | Se 31 | 0.0169 −0.0108 0.0000 | 6.33 | 11.238 | 10 |
| 66 | Se 31 | −0.0000 0.0099 0.0174 | −5.93 | 3.184 | 10 |

## The run that the report quotes

```
DAV:   4    -0.347110311863E+03    0.58320E-02   -0.30922E-02   296   0.418E-01    0.213E-01
DAV:   5    -0.347110398983E+03   -0.87120E-04   -0.31693E-03   320   0.118E-01    0.149E-01
DAV:   6    -0.347110303423E+03    0.95560E-04   -0.22722E-04   312   0.403E-02    0.654E-02
DAV:   7    -0.347110253528E+03    0.49896E-04   -0.90827E-05   336   0.284E-02    0.125E-02
DAV:   8    -0.347110244942E+03    0.85854E-05   -0.45545E-05   336   0.181E-02    0.793E-03
DAV:   9    -0.347110242742E+03    0.22009E-05   -0.10041E-05   336   0.977E-03    0.428E-03
DAV:  10    -0.347110243269E+03   -0.52782E-06   -0.27774E-06   264   0.417E-03
   1 F= -.34711024E+03 E0= -.34711024E+03  d E =-.382786E-22
```

```
  FREE ENERGIE OF THE ION-ELECTRON SYSTEM (eV)
  ---------------------------------------------------
  free  energy   TOTEN  =      -347.11024327 eV

  energy  without entropy=     -347.11024327  energy(sigma->0) =     -347.11024327
 POSITION                                       TOTAL-FORCE (eV/Angst)
 -----------------------------------------------------------------------------------
    -12.99833     -2.76430     -7.07783        -0.148107      0.001442      0.001507
     -7.17241     -2.76268     -7.07528        -0.143536     -0.002348      0.001112
    -10.07776     -8.35445     -7.05708        -0.156201     -0.001598     -0.001486
    -10.09216     -2.76348     -7.07653         0.147171     -0.001792      0.002808
     -4.26625     -2.76186     -7.07398         0.155247     -0.000406      0.001203
     -7.17159     -8.35363     -7.05578         0.154166      0.000588     -0.001184
    -10.29349     -5.58993     -2.19868        -0.433145      0.285532     -0.011866
    -13.23092      0.01099     -2.21947         0.010721     -0.004717      0.001557
     -7.40500      0.01261     -2.21692         0.010657     -0.004865     -0.002863
     -9.13987     -4.01868     -2.73412         0.025160     -0.009633     -0.006331
    -12.06044      1.57147     -2.75486        -0.014844     -0.005897     -0.002452
     -6.23453      1.57309     -2.75231        -0.014891     -0.007085     -0.000752
    -12.05457     -1.54518     -1.68484        -0.015713      0.008326      0.001995
     -6.22865     -1.54356     -1.68229        -0.015031      0.009078      0.002694
     -9.14923      4.04659     -1.70304         0.172407     -0.219174      0.076054
     -2.76007      0.54680     -0.65923         0.139864     -0.076964     -0.125576
    -14.41190      0.54356     -0.66433         0.009530     -0.014254      0.007306
     -8.58599      0.54518     -0.66178         0.008895     -0.013108      0.008422
     -8.58509     -0.52407     -3.77132         0.011689      0.015062     -0.007308
     -2.75918     -0.52245     -3.76877         0.098034      0.022443      0.068760
    -14.41101     -0.52569     -3.77387         0.011232      0.015433     -0.008476
    -11.54434     -3.05989     -8.80681        -0.002566     -0.064557     -0.085982
     -5.71843     -3.05827     -8.80426        -0.004056     -0.063622     -0.086593
     -8.62377     -8.65004     -8.78606        -0.002684     -0.062801     -0.083863
     -5.71225     -6.65053     -7.47710        -0.000393     -0.378903     -0.163405
     -8.63283     -1.06037     -7.49785        -0.001541     -0.376376     -0.165131
    -11.53817     -6.65215     -7.47965        -0.000162     -0.379163     -0.164206
    -11.54614     -2.46803     -5.34758        -0.001399      0.063418      0.084917
     -5.72022     -2.46640     -5.34504        -0.003002      0.064517      0.086401
     -8.62557     -8.05818     -5.32684        -0.001485      0.063911      0.085967
    -14.45810     -4.46732     -6.65596         0.001846      0.378108      0.161832
     -8.63219     -4.46570     -6.65341         0.000658      0.378884      0.161733
     -2.80627     -4.46408     -6.65087         0.001480      0.380521      0.163205
 -----------------------------------------------------------------------------------
    total drift:                                0.000518      0.002807     -0.002306
```

## Frequencies at the wave vectors that the supercell holds, in THz

(0.333, −0.333, −0.333): 0.81 0.98 1.09 1.29 1.46 1.46 1.59 1.68 1.81 2.19 2.55 2.64 2.85 3.91 4.08 4.46 4.49 5.04 6.48 6.56 6.57 6.94 7.22 10.55 10.70 12.40 13.16 14.03 14.29 15.12 17.76 18.12 18.18

Further known sources of error: the phonons' missing dipole–dipole term.
